# More states and competing phases in DFT: Ca5Mg4H14S2

DFT here is VASP in r²SCAN+rVV10.

S36, as DFT relaxed it:
P-1; a 7.303, b 9.043, c 9.755, α 72.9, β 79.9, γ 77.7
Ca 2i 0.765 0.159 0.751
Ca 2i 0.085 0.485 0.186
Ca 2i 0.418 0.526 0.807
Ca 2i 0.722 0.848 0.246
Ca 2i 0.138 0.874 0.617
Mg 2i 0.542 0.788 0.939
Mg 2i 0.618 0.871 0.613
Mg 2i 0.246 0.500 0.501
Mg 2i 0.139 0.812 0.939
H 2i 0.219 0.383 0.991
H 2i 0.364 0.623 0.018
H 2i 0.573 0.977 0.795
H 2i 0.283 0.569 0.293
H 2i 0.473 0.239 0.856
H 2i 0.278 0.944 0.991
H 2i 0.651 0.691 0.778
H 2i 0.962 0.010 0.199
H 2i 0.830 0.989 0.612
H 2i 0.096 0.679 0.828
H 2i 0.653 0.190 0.212
H 2i 0.787 0.566 0.290
H 2i 0.978 0.245 0.872
H 2i 0.635 0.987 0.413
S 2i 0.949 0.710 0.493
S 2i 0.546 0.298 0.501
Ca has 8 to 10 H/S at 2.21–3.10 Å; Mg has 6 or 7 H/S at 1.86–2.80 Å.

The relaxation of S36 on the coarser k-mesh, printed by the script:
step   energy/eV  volume/Å³  force/(eV/Å)  pressure/GPa  cycles
   1  -313.50872    597.445        0.0457         0.014       8
   2  -313.47159    585.574        0.0463         1.073      10
   3  -313.51575    597.161          0.01        -0.094      14

VASP's OSZICAR for S36, on the final 4×3×3 k-mesh:
       N       E                     dE             d eps       ncg     rms          rms(c)
DAV:   1    -0.313577330928E+03   -0.31358E+03   -0.62313E+00  7230   0.774E+00    0.238E+00
DAV:   2    -0.313566245253E+03    0.11086E-01   -0.41469E-01  9765   0.328E+00    0.231E+00
DAV:   3    -0.313555514668E+03    0.10731E-01   -0.27828E-02  9975   0.588E-01    0.211E+00
DAV:   4    -0.313547931387E+03    0.75833E-02   -0.13668E-02  9495   0.329E-01    0.309E-01
DAV:   5    -0.313546801281E+03    0.11301E-02   -0.69157E-03  9390   0.229E-01    0.250E-01
DAV:   6    -0.313546783426E+03    0.17856E-04   -0.75761E-04  9000   0.928E-02    0.153E-01
DAV:   7    -0.313546781076E+03    0.23492E-05   -0.14480E-04  8040   0.284E-02
   1 F= -.31354678E+03 E0= -.31354678E+03  d E =-.150372E-32

S18, as DFT relaxed it:
P1; a 7.252, b 9.088, c 9.772, α 73.9, β 79.3, γ 78.3
Ca 0.892 0.079 0.080
Ca 0.044 0.370 0.219
Ca 0.347 0.676 0.648
Ca 0.698 0.730 0.280
Ca 0.002 0.053 0.718
Ca 0.395 0.087 0.076
Ca 0.544 0.370 0.214
Ca 0.846 0.685 0.663
Ca 0.191 0.729 0.279
Ca 0.507 0.044 0.710
Mg 0.891 0.974 0.409
Mg 0.737 0.402 0.526
Mg 0.519 0.707 0.963
Mg 0.638 0.340 0.854
Mg 0.397 0.006 0.399
Mg 0.249 0.356 0.525
Mg 0.023 0.705 0.964
Mg 0.135 0.338 0.854
H 0.868 0.584 0.463
H 0.066 0.783 0.493
H 0.830 0.177 0.278
H 0.547 0.773 0.754
H 0.288 0.956 0.594
H 0.740 0.447 0.324
H 0.408 0.771 0.405
H 0.225 0.204 0.696
H 0.653 0.507 0.689
H 0.174 0.993 0.289
H 0.712 0.224 0.680
H 0.992 0.635 0.173
H 0.113 0.225 0.051
H 0.584 0.990 0.240
H 0.123 0.492 0.671
H 0.454 0.467 0.533
H 0.326 0.212 0.252
H 0.060 0.768 0.758
H 0.822 0.981 0.601
H 0.250 0.463 0.330
H 0.016 0.274 0.492
H 0.473 0.191 0.466
H 0.919 0.228 0.851
H 0.658 0.859 0.481
H 0.421 0.227 0.849
H 0.488 0.648 0.173
H 0.621 0.227 0.047
H 0.914 0.875 0.259
S 0.221 0.910 0.964
S 0.820 0.503 0.969
S 0.723 0.911 0.952
S 0.322 0.502 0.962
Ca has 7 to 9 H/S at 2.17–3.16 Å; Mg has 6 or 7 H/S at 1.86–2.74 Å.

The relaxation of S18 on the coarser k-mesh, printed by the script:
step   energy/eV  volume/Å³  force/(eV/Å)  pressure/GPa  cycles
   1  -313.57841    600.553        0.0545          0.01      10
   2   -313.5428    588.621        0.0572         1.056      10
   3  -313.58601    600.072        0.0125        -0.102      13

VASP's OSZICAR for S18, on the final 4×3×3 k-mesh:
       N       E                     dE             d eps       ncg     rms          rms(c)
DAV:   1    -0.313626039259E+03   -0.31363E+03   -0.57462E+00  6555   0.762E+00    0.218E+00
DAV:   2    -0.313631636818E+03   -0.55976E-02   -0.40240E-01  9750   0.293E+00    0.261E+00
DAV:   3    -0.313626568390E+03    0.50684E-02   -0.20153E-02  9960   0.572E-01    0.240E+00
DAV:   4    -0.313616778996E+03    0.97894E-02   -0.17169E-02  9120   0.370E-01    0.317E-01
DAV:   5    -0.313616007281E+03    0.77171E-03   -0.70000E-03  9675   0.221E-01    0.208E-01
DAV:   6    -0.313615992225E+03    0.15056E-04   -0.10569E-03  8235   0.790E-02    0.138E-01
DAV:   7    -0.313615986446E+03    0.57781E-05   -0.96683E-05  8190   0.269E-02
   1 F= -.31361599E+03 E0= -.31361599E+03  d E =-.807343E-33

S88, as DFT relaxed it:
P1; a 7.259, b 9.091, c 9.741, α 72.9, β 79.4, γ 78.3
Ca 0.907 0.067 0.088
Ca 0.060 0.353 0.216
Ca 0.358 0.676 0.655
Ca 0.700 0.721 0.270
Ca 0.011 0.039 0.718
Ca 0.409 0.072 0.083
Ca 0.557 0.361 0.214
Ca 0.861 0.676 0.649
Ca 0.205 0.715 0.276
Ca 0.508 0.046 0.714
Mg 0.934 0.004 0.403
Mg 0.752 0.357 0.520
Mg 0.532 0.698 0.960
Mg 0.651 0.330 0.852
Mg 0.416 0.979 0.393
Mg 0.251 0.395 0.521
Mg 0.033 0.696 0.962
Mg 0.147 0.331 0.855
H 0.599 0.780 0.488
H 0.116 0.800 0.493
H 0.832 0.192 0.262
H 0.565 0.768 0.752
H 0.317 0.966 0.587
H 0.758 0.451 0.322
H 0.525 0.262 0.492
H 0.217 0.214 0.672
H 0.162 0.496 0.684
H 0.646 0.487 0.666
H 0.734 0.200 0.694
H 0.917 0.850 0.298
H 0.131 0.217 0.047
H 0.416 0.853 0.269
H 0.962 0.506 0.493
H 0.398 0.570 0.460
H 0.346 0.188 0.271
H 0.064 0.769 0.754
H 0.000 0.626 0.170
H 0.257 0.441 0.319
H 0.988 0.194 0.471
H 0.799 0.956 0.591
H 0.934 0.215 0.852
H 0.636 0.003 0.254
H 0.427 0.221 0.845
H 0.502 0.626 0.167
H 0.632 0.217 0.046
H 0.141 0.021 0.257
S 0.232 0.903 0.959
S 0.833 0.497 0.955
S 0.732 0.902 0.959
S 0.335 0.495 0.961
Ca has 8 or 9 H/S at 2.14–3.09 Å; Mg has 5 to 7 H/S at 1.85–2.72 Å.

The relaxation of S88 on the coarser k-mesh, printed by the script:
step   energy/eV  volume/Å³  force/(eV/Å)  pressure/GPa  cycles
   1  -313.38701    596.353        0.0685         0.034       9
   2  -313.33278    584.502        0.2638         1.076      10
   3  -313.38894    598.764        0.1297        -0.327      13
   4  -313.36473    591.827         0.213         0.222      10
   5  -313.39446    596.182        0.0133        -0.055      11

VASP's OSZICAR for S88, on the final 4×3×3 k-mesh:
       N       E                     dE             d eps       ncg     rms          rms(c)
DAV:   1    -0.313432418702E+03   -0.31343E+03   -0.57470E+00  6585   0.763E+00    0.220E+00
DAV:   2    -0.313437277815E+03   -0.48591E-02   -0.41019E-01  9780   0.295E+00    0.262E+00
DAV:   3    -0.313431870793E+03    0.54070E-02   -0.20274E-02  9945   0.576E-01    0.240E+00
DAV:   4    -0.313421723606E+03    0.10147E-01   -0.17243E-02  9120   0.375E-01    0.316E-01
DAV:   5    -0.313421075186E+03    0.64842E-03   -0.73975E-03  9675   0.223E-01    0.201E-01
DAV:   6    -0.313421087805E+03   -0.12619E-04   -0.90626E-04  8250   0.772E-02    0.145E-01
DAV:   7    -0.313421083692E+03    0.41127E-05   -0.74638E-05  8070   0.247E-02
   1 F= -.31342108E+03 E0= -.31342108E+03  d E =-.252848E-12

S9, as DFT relaxed it:
P1; a 7.259, b 9.066, c 9.864, α 75.1, β 79.4, γ 78.4
Ca 0.858 0.014 0.377
Ca 0.064 0.363 0.195
Ca 0.381 0.646 0.655
Ca 0.731 0.726 0.252
Ca 0.023 0.032 0.698
Ca 0.423 0.063 0.071
Ca 0.568 0.366 0.194
Ca 0.881 0.658 0.639
Ca 0.192 0.726 0.253
Ca 0.523 0.039 0.697
Mg 0.925 0.081 0.039
Mg 0.719 0.411 0.523
Mg 0.546 0.702 0.945
Mg 0.663 0.323 0.852
Mg 0.345 0.051 0.393
Mg 0.226 0.412 0.522
Mg 0.044 0.698 0.944
Mg 0.165 0.318 0.849
H 0.630 0.645 0.482
H 0.914 0.764 0.402
H 0.854 0.206 0.201
H 0.581 0.758 0.741
H 0.328 0.931 0.581
H 0.762 0.439 0.320
H 0.460 0.414 0.570
H 0.231 0.208 0.657
H 0.671 0.486 0.699
H 0.070 0.153 0.438
H 0.750 0.207 0.652
H 0.011 0.630 0.154
H 0.137 0.202 0.037
H 0.220 0.958 0.280
H 0.148 0.485 0.700
H 0.216 0.647 0.484
H 0.348 0.211 0.224
H 0.083 0.756 0.740
H 0.822 0.930 0.604
H 0.271 0.447 0.318
H 0.962 0.461 0.515
H 0.546 0.153 0.440
H 0.942 0.207 0.846
H 0.575 0.958 0.281
H 0.444 0.210 0.843
H 0.501 0.657 0.162
H 0.655 0.202 0.039
H 0.931 0.912 0.192
S 0.243 0.905 0.938
S 0.840 0.495 0.962
S 0.747 0.906 0.940
S 0.345 0.492 0.960
Ca has 6 to 10 H/S at 2.12–3.14 Å; Mg has 6 or 7 H/S at 1.82–2.79 Å.

The relaxation of S9 on the coarser k-mesh, printed by the script:
step   energy/eV  volume/Å³  force/(eV/Å)  pressure/GPa  cycles
   1  -313.57617    608.912        0.1133         0.003       8
   2  -313.53874    596.814        0.1145         1.071      10
   3  -313.58573    608.503        0.0349        -0.082      13

VASP's OSZICAR for S9, on the final 4×3×3 k-mesh:
       N       E                     dE             d eps       ncg     rms          rms(c)
DAV:   1    -0.313678825699E+03   -0.31368E+03   -0.64527E+00  7710   0.817E+00    0.278E+00
DAV:   2    -0.313650192577E+03    0.28633E-01   -0.46281E-01  9510   0.329E+00    0.206E+00
DAV:   3    -0.313628522383E+03    0.21670E-01   -0.45398E-02  9930   0.728E-01    0.195E+00
DAV:   4    -0.313622168721E+03    0.63537E-02   -0.10975E-02  9675   0.345E-01    0.453E-01
DAV:   5    -0.313619489301E+03    0.26794E-02   -0.10510E-02  9000   0.324E-01    0.301E-01
DAV:   6    -0.313619718809E+03   -0.22951E-03   -0.34632E-03  9180   0.173E-01    0.137E-01
DAV:   7    -0.313619715222E+03    0.35870E-05   -0.20923E-04  8220   0.425E-02    0.123E-01
DAV:   8    -0.313619680766E+03    0.34456E-04   -0.33591E-05  7245   0.282E-02    0.249E-02
DAV:   9    -0.313619670550E+03    0.10216E-04   -0.55561E-05  7935   0.246E-02
   1 F= -.31361967E+03 E0= -.31361967E+03  d E =-.229709E-36

S10, as DFT relaxed it:
P1; a 7.326, b 9.094, c 9.790, α 74.5, β 78.6, γ 78.8
Ca 0.093 0.353 0.213
Ca 0.411 0.671 0.653
Ca 0.746 0.723 0.253
Ca 0.053 0.038 0.700
Ca 0.454 0.071 0.063
Ca 0.598 0.367 0.204
Ca 0.918 0.670 0.650
Ca 0.228 0.737 0.273
Ca 0.567 0.033 0.686
Ca 0.201 0.328 0.831
Mg 0.883 0.989 0.380
Mg 0.947 0.078 0.045
Mg 0.669 0.406 0.522
Mg 0.572 0.700 0.953
Mg 0.701 0.329 0.846
Mg 0.358 0.024 0.397
Mg 0.268 0.355 0.513
Mg 0.077 0.696 0.958
H 0.561 0.619 0.447
H 0.908 0.747 0.416
H 0.863 0.196 0.259
H 0.615 0.766 0.739
H 0.331 0.933 0.595
H 0.534 0.284 0.450
H 0.402 0.430 0.636
H 0.284 0.181 0.676
H 0.697 0.498 0.677
H 0.151 0.199 0.457
H 0.775 0.216 0.643
H 0.042 0.636 0.162
H 0.147 0.193 0.059
H 0.152 0.982 0.322
H 0.055 0.430 0.634
H 0.204 0.701 0.509
H 0.389 0.197 0.238
H 0.117 0.745 0.755
H 0.882 0.944 0.584
H 0.273 0.468 0.321
H 0.814 0.451 0.331
H 0.472 0.886 0.263
H 0.958 0.199 0.850
H 0.617 0.996 0.437
H 0.507 0.204 0.841
H 0.531 0.638 0.163
H 0.691 0.201 0.049
H 0.914 0.921 0.206
S 0.271 0.904 0.949
S 0.870 0.495 0.959
S 0.777 0.901 0.940
S 0.380 0.488 0.962
Ca has 7 to 9 H/S at 2.19–3.14 Å; Mg has 6 H/S at 1.83–2.73 Å.

The relaxation of S10 on the coarser k-mesh, printed by the script:
step   energy/eV  volume/Å³  force/(eV/Å)  pressure/GPa  cycles
   1  -313.52769    610.091        0.0777             0      10
   2  -313.49651    597.969        0.0761         1.016      10
   3  -313.54074     608.91        0.0212        -0.096      14

VASP's OSZICAR for S10, on the final 3×3×3 k-mesh:
       N       E                     dE             d eps       ncg     rms          rms(c)
DAV:   1    -0.313608698400E+03   -0.31361E+03   -0.63569E+00  5535   0.790E+00    0.245E+00
DAV:   2    -0.313591745837E+03    0.16953E-01   -0.40178E-01  7125   0.325E+00    0.217E+00
DAV:   3    -0.313578000989E+03    0.13745E-01   -0.35121E-02  7350   0.626E-01    0.197E+00
DAV:   4    -0.313571771760E+03    0.62292E-02   -0.11627E-02  7050   0.315E-01    0.355E-01
DAV:   5    -0.313570008370E+03    0.17634E-02   -0.71583E-03  6825   0.252E-01    0.264E-01
DAV:   6    -0.313569979385E+03    0.28986E-04   -0.13554E-03  6780   0.111E-01    0.133E-01
DAV:   7    -0.313569992639E+03   -0.13254E-04   -0.16228E-04  6180   0.331E-02    0.897E-02
DAV:   8    -0.313569990118E+03    0.25211E-05   -0.17959E-05  4365   0.218E-02
   1 F= -.31356999E+03 E0= -.31356999E+03  d E =-.505251E-26

S11, as DFT relaxed it:
P1; a 7.320, b 9.072, c 9.794, α 73.6, β 80.3, γ 77.7
Ca 0.955 0.044 0.089
Ca 0.096 0.326 0.245
Ca 0.408 0.630 0.675
Ca 0.758 0.713 0.289
Ca 0.062 0.014 0.716
Ca 0.470 0.047 0.091
Ca 0.608 0.331 0.223
Ca 0.907 0.650 0.674
Ca 0.272 0.684 0.279
Ca 0.555 0.022 0.721
Mg 0.876 0.003 0.425
Mg 0.729 0.393 0.540
Mg 0.584 0.673 0.975
Mg 0.704 0.302 0.861
Mg 0.475 0.983 0.416
Mg 0.240 0.392 0.556
Mg 0.082 0.670 0.978
Mg 0.188 0.305 0.889
H 0.579 0.598 0.465
H 0.009 0.863 0.303
H 0.684 0.193 0.050
H 0.609 0.739 0.769
H 0.362 0.911 0.604
H 0.796 0.401 0.345
H 0.477 0.375 0.616
H 0.265 0.180 0.658
H 0.698 0.479 0.709
H 0.066 0.114 0.462
H 0.615 0.119 0.469
H 0.046 0.607 0.194
H 0.180 0.179 0.080
H 0.887 0.171 0.255
H 0.165 0.462 0.726
H 0.202 0.638 0.517
H 0.386 0.165 0.273
H 0.989 0.192 0.861
H 0.118 0.734 0.770
H 0.313 0.415 0.355
H 0.970 0.473 0.516
H 0.715 0.817 0.485
H 0.779 0.195 0.686
H 0.429 0.860 0.299
H 0.464 0.191 0.864
H 0.561 0.611 0.184
H 0.866 0.918 0.627
H 0.691 0.986 0.252
S 0.282 0.875 0.975
S 0.880 0.467 0.988
S 0.784 0.877 0.966
S 0.379 0.465 0.988
Ca has 7 to 9 H/S at 2.14–3.13 Å; Mg has 6 H/S at 1.82–2.82 Å.

The relaxation of S11 on the coarser k-mesh, printed by the script:
step   energy/eV  volume/Å³  force/(eV/Å)  pressure/GPa  cycles
   1  -313.58283    607.223        0.0648        -0.001      10
   2  -313.55442    595.157         0.059         0.979      10
   3  -313.59274     606.35        0.0451        -0.161      13
   4   -313.5938    605.514        0.0336        -0.075       9

VASP's OSZICAR for S11, on the final 3×3×3 k-mesh:
       N       E                     dE             d eps       ncg     rms          rms(c)
DAV:   1    -0.313670885052E+03   -0.31367E+03   -0.63717E+00  5790   0.810E+00    0.245E+00
DAV:   2    -0.313647044144E+03    0.23841E-01   -0.45052E-01  7095   0.313E+00    0.211E+00
DAV:   3    -0.313627384503E+03    0.19660E-01   -0.43801E-02  7320   0.689E-01    0.179E+00
DAV:   4    -0.313622313523E+03    0.50710E-02   -0.11280E-02  6990   0.328E-01    0.375E-01
DAV:   5    -0.313620762241E+03    0.15513E-02   -0.87065E-03  6720   0.284E-01    0.223E-01
DAV:   6    -0.313620829287E+03   -0.67046E-04   -0.15684E-03  6720   0.129E-01    0.140E-01
DAV:   7    -0.313620813791E+03    0.15496E-04   -0.23447E-04  5715   0.364E-02    0.825E-02
DAV:   8    -0.313620794940E+03    0.18851E-04   -0.45599E-05  5490   0.295E-02    0.297E-02
DAV:   9    -0.313620792041E+03    0.28997E-05   -0.20978E-05  3780   0.197E-02
   1 F= -.31362079E+03 E0= -.31362079E+03  d E =-.101544E-17

S13, as DFT relaxed it:
P1; a 7.322, b 9.081, c 9.767, α 74.4, β 78.8, γ 78.4
Ca 0.957 0.049 0.071
Ca 0.096 0.335 0.206
Ca 0.412 0.641 0.644
Ca 0.744 0.694 0.253
Ca 0.051 0.012 0.703
Ca 0.444 0.046 0.068
Ca 0.583 0.342 0.220
Ca 0.920 0.631 0.652
Ca 0.238 0.714 0.253
Ca 0.561 0.013 0.680
Mg 0.922 0.994 0.399
Mg 0.757 0.394 0.524
Mg 0.577 0.674 0.950
Mg 0.685 0.305 0.869
Mg 0.388 0.024 0.402
Mg 0.273 0.363 0.520
Mg 0.076 0.672 0.953
Mg 0.202 0.304 0.843
H 0.720 0.637 0.490
H 0.040 0.611 0.162
H 0.868 0.174 0.250
H 0.616 0.736 0.742
H 0.347 0.914 0.596
H 0.803 0.427 0.320
H 0.491 0.470 0.494
H 0.253 0.186 0.689
H 0.685 0.456 0.700
H 0.107 0.115 0.447
H 0.780 0.177 0.605
H 0.534 0.613 0.163
H 0.175 0.193 0.030
H 0.927 0.851 0.273
H 0.208 0.469 0.685
H 0.179 0.700 0.486
H 0.383 0.178 0.233
H 0.116 0.731 0.751
H 0.889 0.898 0.597
H 0.279 0.442 0.314
H 0.005 0.423 0.535
H 0.459 0.204 0.459
H 0.945 0.190 0.841
H 0.169 0.985 0.242
H 0.496 0.190 0.836
H 0.473 0.861 0.284
H 0.669 0.182 0.061
H 0.651 0.978 0.439
S 0.276 0.876 0.947
S 0.875 0.467 0.964
S 0.774 0.876 0.953
S 0.375 0.468 0.965
Ca has 7 to 10 H/S at 2.18–3.19 Å; Mg has 6 H/S at 1.83–2.78 Å.

The relaxation of S13 on the coarser k-mesh, printed by the script:
step   energy/eV  volume/Å³  force/(eV/Å)  pressure/GPa  cycles
   1   -313.5114    606.688        0.0665         0.027      10
   2  -313.47462    594.631        0.0986         1.018      10
   3  -313.51531    607.778        0.0981        -0.253      13
   4   -313.5144    604.938        0.1322        -0.032       9
   5  -313.51934    605.816        0.0521        -0.017      11
   6  -313.52021    606.062        0.0291        -0.072      11

VASP's OSZICAR for S13, on the final 4×3×3 k-mesh:
       N       E                     dE             d eps       ncg     rms          rms(c)
DAV:   1    -0.313596400823E+03   -0.31360E+03   -0.63462E+00  7650   0.805E+00    0.260E+00
DAV:   2    -0.313573712034E+03    0.22689E-01   -0.45305E-01  9510   0.325E+00    0.215E+00
DAV:   3    -0.313556844022E+03    0.16868E-01   -0.38041E-02  9915   0.671E-01    0.202E+00
DAV:   4    -0.313549217565E+03    0.76265E-02   -0.12344E-02  9645   0.353E-01    0.378E-01
DAV:   5    -0.313547348970E+03    0.18686E-02   -0.10568E-02  8955   0.295E-01    0.299E-01
DAV:   6    -0.313547403849E+03   -0.54879E-04   -0.18453E-03  9270   0.141E-01    0.185E-01
DAV:   7    -0.313547388433E+03    0.15417E-04   -0.22967E-04  7725   0.366E-02    0.130E-01
DAV:   8    -0.313547370546E+03    0.17887E-04   -0.59600E-05  8175   0.316E-02    0.221E-02
DAV:   9    -0.313547372929E+03   -0.23831E-05   -0.24759E-05  4785   0.202E-02
   1 F= -.31354737E+03 E0= -.31354737E+03  d E =-.244435E-24

S14, as DFT relaxed it:
P1; a 7.333, b 9.049, c 9.761, α 74.3, β 79.7, γ 77.8
Ca 0.955 0.056 0.064
Ca 0.094 0.341 0.205
Ca 0.412 0.642 0.652
Ca 0.753 0.705 0.258
Ca 0.048 0.015 0.699
Ca 0.455 0.048 0.066
Ca 0.593 0.334 0.217
Ca 0.911 0.639 0.634
Ca 0.255 0.699 0.261
Ca 0.553 0.018 0.695
Mg 0.918 0.975 0.384
Mg 0.744 0.392 0.521
Mg 0.581 0.672 0.951
Mg 0.689 0.307 0.856
Mg 0.326 0.971 0.395
Mg 0.288 0.350 0.518
Mg 0.077 0.676 0.949
Mg 0.192 0.308 0.844
H 0.683 0.648 0.494
H 0.969 0.738 0.387
H 0.882 0.180 0.247
H 0.618 0.735 0.745
H 0.375 0.922 0.587
H 0.800 0.429 0.320
H 0.476 0.480 0.493
H 0.259 0.181 0.678
H 0.683 0.464 0.694
H 0.089 0.095 0.452
H 0.772 0.185 0.644
H 0.044 0.620 0.158
H 0.178 0.193 0.035
H 0.146 0.960 0.246
H 0.203 0.471 0.677
H 0.234 0.767 0.473
H 0.372 0.159 0.251
H 0.108 0.740 0.742
H 0.839 0.915 0.580
H 0.289 0.426 0.316
H 0.004 0.418 0.525
H 0.528 0.198 0.463
H 0.962 0.195 0.837
H 0.467 0.851 0.261
H 0.480 0.196 0.836
H 0.548 0.606 0.164
H 0.672 0.191 0.046
H 0.752 0.958 0.257
S 0.279 0.879 0.945
S 0.880 0.468 0.959
S 0.777 0.881 0.945
S 0.375 0.469 0.964
Ca has 7 to 9 H/S at 2.18–3.12 Å; Mg has 6 or 7 H/S at 1.81–2.75 Å.

The relaxation of S14 on the coarser k-mesh, printed by the script:
step   energy/eV  volume/Å³  force/(eV/Å)  pressure/GPa  cycles
   1  -313.54047    605.891        0.0753        -0.001      10
   2   -313.5141    593.852        0.0748         0.984      10
   3   -313.5554    604.194        0.0322         -0.11      13

VASP's OSZICAR for S14, on the final 3×3×3 k-mesh:
       N       E                     dE             d eps       ncg     rms          rms(c)
DAV:   1    -0.313625039305E+03   -0.31363E+03   -0.63097E+00  5595   0.803E+00    0.249E+00
DAV:   2    -0.313606063073E+03    0.18976E-01   -0.47066E-01  7095   0.329E+00    0.223E+00
DAV:   3    -0.313590277842E+03    0.15785E-01   -0.35261E-02  7335   0.652E-01    0.209E+00
DAV:   4    -0.313582074994E+03    0.82028E-02   -0.12343E-02  7065   0.352E-01    0.386E-01
DAV:   5    -0.313580024930E+03    0.20501E-02   -0.12027E-02  6615   0.315E-01    0.324E-01
DAV:   6    -0.313580107350E+03   -0.82420E-04   -0.20198E-03  6765   0.148E-01    0.216E-01
DAV:   7    -0.313580083364E+03    0.23986E-04   -0.21113E-04  5760   0.377E-02    0.165E-01
DAV:   8    -0.313580056337E+03    0.27027E-04   -0.68296E-05  6045   0.320E-02    0.292E-02
DAV:   9    -0.313580060759E+03   -0.44222E-05   -0.48217E-05  5295   0.229E-02
   1 F= -.31358006E+03 E0= -.31358006E+03  d E =-.660429E-13

S17, as DFT relaxed it:
P1; a 7.259, b 9.136, c 9.777, α 72.8, β 79.0, γ 78.1
Ca 0.935 0.068 0.087
Ca 0.077 0.350 0.226
Ca 0.377 0.675 0.668
Ca 0.715 0.699 0.286
Ca 0.030 0.034 0.726
Ca 0.417 0.071 0.083
Ca 0.576 0.354 0.227
Ca 0.875 0.676 0.664
Ca 0.210 0.732 0.286
Ca 0.535 0.053 0.706
Mg 0.914 0.011 0.416
Mg 0.776 0.360 0.536
Mg 0.549 0.698 0.971
Mg 0.669 0.326 0.864
Mg 0.451 0.983 0.415
Mg 0.274 0.407 0.531
Mg 0.049 0.694 0.974
Mg 0.164 0.333 0.863
H 0.400 0.597 0.458
H 0.623 0.772 0.501
H 0.857 0.195 0.253
H 0.582 0.764 0.763
H 0.319 0.948 0.601
H 0.776 0.441 0.334
H 0.532 0.306 0.536
H 0.228 0.215 0.666
H 0.179 0.496 0.693
H 0.667 0.487 0.683
H 0.759 0.200 0.708
H 0.881 0.878 0.294
H 0.148 0.218 0.053
H 0.508 0.629 0.180
H 0.970 0.516 0.496
H 0.100 0.798 0.496
H 0.372 0.174 0.273
H 0.083 0.760 0.768
H 0.836 0.943 0.623
H 0.277 0.432 0.334
H 0.991 0.191 0.475
H 0.627 0.081 0.449
H 0.957 0.217 0.859
H 0.463 0.877 0.277
H 0.442 0.222 0.849
H 0.018 0.626 0.185
H 0.649 0.205 0.061
H 0.145 0.004 0.259
S 0.251 0.899 0.964
S 0.849 0.493 0.972
S 0.748 0.898 0.973
S 0.353 0.489 0.975
Ca has 7 to 10 H/S at 2.14–3.12 Å; Mg has 5 to 7 H/S at 1.83–2.73 Å.

The relaxation of S17 on the coarser k-mesh, printed by the script:
step   energy/eV  volume/Å³  force/(eV/Å)  pressure/GPa  cycles
   1  -313.56934    601.398        0.0531         0.002      10
   2  -313.54105    589.449        0.0518         0.994      10
   3  -313.57902    600.394        0.0437        -0.115      13
   4  -313.58041    600.232        0.0235        -0.082       9

VASP's OSZICAR for S17, on the final 4×3×3 k-mesh:
       N       E                     dE             d eps       ncg     rms          rms(c)
DAV:   1    -0.313663660473E+03   -0.31366E+03   -0.63171E+00  7590   0.807E+00    0.260E+00
DAV:   2    -0.313639845842E+03    0.23815E-01   -0.48010E-01  9630   0.326E+00    0.213E+00
DAV:   3    -0.313621344806E+03    0.18501E-01   -0.39723E-02  9975   0.690E-01    0.198E+00
DAV:   4    -0.313613451169E+03    0.78936E-02   -0.12907E-02  9540   0.356E-01    0.387E-01
DAV:   5    -0.313611635441E+03    0.18157E-02   -0.10790E-02  9045   0.295E-01    0.279E-01
DAV:   6    -0.313611720495E+03   -0.85054E-04   -0.19735E-03  9150   0.140E-01    0.162E-01
DAV:   7    -0.313611704430E+03    0.16065E-04   -0.26974E-04  7680   0.397E-02    0.106E-01
DAV:   8    -0.313611685510E+03    0.18920E-04   -0.55745E-05  7905   0.322E-02    0.312E-02
DAV:   9    -0.313611685442E+03    0.68561E-07   -0.24082E-05  5220   0.203E-02
   1 F= -.31361169E+03 E0= -.31361169E+03  d E =-.303602E-35

S23, as DFT relaxed it:
P1; a 7.249, b 9.181, c 9.748, α 72.7, β 79.4, γ 78.5
Ca 0.939 0.057 0.060
Ca 0.084 0.335 0.217
Ca 0.402 0.663 0.644
Ca 0.732 0.717 0.269
Ca 0.051 0.035 0.675
Ca 0.454 0.056 0.066
Ca 0.594 0.342 0.201
Ca 0.901 0.670 0.648
Ca 0.237 0.695 0.269
Ca 0.542 0.023 0.701
Mg 0.843 0.999 0.391
Mg 0.762 0.398 0.510
Mg 0.568 0.684 0.954
Mg 0.680 0.321 0.836
Mg 0.405 0.006 0.394
Mg 0.192 0.381 0.524
Mg 0.069 0.685 0.954
Mg 0.181 0.323 0.859
H 0.953 0.559 0.452
H 0.974 0.866 0.270
H 0.178 0.717 0.495
H 0.601 0.750 0.748
H 0.353 0.925 0.596
H 0.114 0.056 0.412
H 0.523 0.544 0.460
H 0.288 0.189 0.633
H 0.700 0.491 0.674
H 0.374 0.186 0.235
H 0.719 0.216 0.662
H 0.030 0.617 0.164
H 0.789 0.425 0.310
H 0.871 0.180 0.234
H 0.671 0.800 0.475
H 0.181 0.471 0.676
H 0.164 0.191 0.052
H 0.106 0.751 0.746
H 0.842 0.937 0.595
H 0.293 0.428 0.330
H 0.008 0.278 0.502
H 0.588 0.124 0.440
H 0.978 0.214 0.820
H 0.670 0.994 0.234
H 0.445 0.206 0.838
H 0.535 0.617 0.164
H 0.414 0.864 0.277
H 0.669 0.204 0.024
S 0.267 0.887 0.952
S 0.870 0.479 0.957
S 0.769 0.888 0.943
S 0.368 0.480 0.955
Ca has 7 to 10 H/S at 2.17–3.18 Å; Mg has 5 to 7 H/S at 1.82–2.79 Å.

The relaxation of S23 on the coarser k-mesh, printed by the script:
step   energy/eV  volume/Å³  force/(eV/Å)  pressure/GPa  cycles
   1  -313.52872    602.463        0.0659         0.019      10
   2  -313.49398    590.492        0.1107         1.003      10
   3  -313.53838    601.688        0.0211        -0.099      13

VASP's OSZICAR for S23, on the final 4×3×3 k-mesh:
       N       E                     dE             d eps       ncg     rms          rms(c)
DAV:   1    -0.313617219520E+03   -0.31362E+03   -0.62757E+00  7650   0.804E+00    0.248E+00
DAV:   2    -0.313597110918E+03    0.20109E-01   -0.47022E-01  9600   0.322E+00    0.215E+00
DAV:   3    -0.313579345503E+03    0.17765E-01   -0.37801E-02  9960   0.672E-01    0.197E+00
DAV:   4    -0.313571919252E+03    0.74263E-02   -0.12421E-02  9465   0.346E-01    0.386E-01
DAV:   5    -0.313569996169E+03    0.19231E-02   -0.10721E-02  9000   0.302E-01    0.284E-01
DAV:   6    -0.313570111355E+03   -0.11519E-03   -0.21135E-03  9150   0.145E-01    0.175E-01
DAV:   7    -0.313570094180E+03    0.17175E-04   -0.24109E-04  7785   0.394E-02    0.122E-01
DAV:   8    -0.313570069200E+03    0.24980E-04   -0.55067E-05  8040   0.325E-02    0.323E-02
DAV:   9    -0.313570068641E+03    0.55917E-06   -0.39966E-05  7515   0.227E-02
   1 F= -.31357007E+03 E0= -.31357007E+03  d E =-.153531E-23

CaMgH2S, as DFT relaxed it:
Cmcm; a 3.629, b 10.719, c 7.043, α 90.0, β 90.0, γ 90.0
Ca 4c 0.500 0.267 0.250
Mg 4b 0.500 0.000 0.500
H 8f 0.500 0.173 0.562
S 4c 0.000 0.046 0.250
Ca has 9 H/S at 2.34–3.00 Å; Mg has 6 H/S at 1.91–2.58 Å.

The relaxation of CaMgH2S on the coarser k-mesh, printed by the script:
step  energy/eV  volume/Å³  force/(eV/Å)  pressure/GPa  cycles
   1  -72.36011    136.509        0.0259         0.213       8
   2  -72.35262    139.257        0.0255        -1.027      11
   3  -72.36085     136.96         0.004        -0.051      10

VASP's OSZICAR for CaMgH2S, on the final 7×5×4 k-mesh:
       N       E                     dE             d eps       ncg     rms          rms(c)
DAV:   1    -0.723678347001E+02   -0.72368E+02   -0.15187E+00  4616   0.671E+00    0.126E+00
DAV:   2    -0.723697357645E+02   -0.19011E-02   -0.98955E-02  6728   0.298E+00    0.125E+00
DAV:   3    -0.723669335220E+02    0.28022E-02   -0.67792E-03  5960   0.451E-01    0.929E-01
DAV:   4    -0.723653248978E+02    0.16086E-02   -0.64766E-03  5904   0.389E-01    0.157E-01
DAV:   5    -0.723654922263E+02   -0.16733E-03   -0.14306E-03  5500   0.181E-01    0.645E-02
DAV:   6    -0.723655068388E+02   -0.14613E-04   -0.63673E-05  5960   0.630E-02    0.233E-02
DAV:   7    -0.723655031371E+02    0.37017E-05   -0.63344E-06  4688   0.181E-02    0.901E-03
DAV:   8    -0.723655032445E+02   -0.10743E-06   -0.17763E-06  2968   0.120E-02
   1 F= -.72365503E+02 E0= -.72365503E+02  d E =-.141199E-13

Ca2MgH6, as DFT relaxed it:
P-3; a 5.451, b 5.451, c 3.694, α 90.0, β 90.0, γ 120.0
Ca 2d 0.667 0.333 0.738
Mg 1a 0.000 0.000 0.000
H 6g 0.363 0.098 0.238
Ca has 9 H at 2.28–2.38 Å; Mg has 6 H at 1.98 Å.

The relaxation of Ca2MgH6 on the coarser k-mesh, printed by the script:
step  energy/eV  volume/Å³  force/(eV/Å)  pressure/GPa  cycles
   1  -52.85666     95.119        0.0182        -0.115       7
   2  -52.85082     93.229        0.0182         0.923       9
   3  -52.85713     95.067        0.0011        -0.173      10

VASP's OSZICAR for Ca2MgH6, on the final 6×5×5 k-mesh:
       N       E                     dE             d eps       ncg     rms          rms(c)
DAV:   1    -0.528612108408E+02   -0.52861E+02   -0.91493E-01  2452   0.621E+00    0.651E-01
DAV:   2    -0.528588778852E+02    0.23330E-02   -0.31430E-02  2592   0.175E+00    0.811E-01
DAV:   3    -0.528574848157E+02    0.13931E-02   -0.32123E-03  2744   0.434E-01    0.421E-01
DAV:   4    -0.528572229252E+02    0.26189E-03   -0.15854E-03  2688   0.228E-01    0.101E-01
DAV:   5    -0.528572489275E+02   -0.26002E-04   -0.10350E-04  2272   0.727E-02    0.482E-02
DAV:   6    -0.528572518795E+02   -0.29520E-05   -0.14549E-05  1776   0.264E-02    0.127E-02
DAV:   7    -0.528572531212E+02   -0.12417E-05   -0.10792E-06  1160   0.130E-02
   1 F= -.52857253E+02 E0= -.52857253E+02  d E =-.156641E-31

CaMg2S3, as DFT relaxed it:
P-3m1; a 3.779, b 3.779, c 9.268, α 90.0, β 90.0, γ 120.0
Ca 1b 0.000 0.000 0.500
Mg 2d 0.333 0.667 0.159
S 1a 0.000 0.000 0.000
S 2d 0.667 0.333 0.315
Ca has 6 S at 2.78 Å; Mg has 6 S at 2.62–2.63 Å.

The relaxation of CaMg2S3 on the coarser k-mesh, printed by the script:
step  energy/eV  volume/Å³  force/(eV/Å)  pressure/GPa  cycles
   1  -54.83705    116.574        0.0671        -1.161      10
   2  -54.84411    114.258        0.0679         0.312      11
   3  -54.84493    114.649        0.0074         0.067      11

VASP's OSZICAR for CaMg2S3, on the final 7×7×3 k-mesh:
       N       E                     dE             d eps       ncg     rms          rms(c)
DAV:   1    -0.548817784820E+02   -0.54882E+02   -0.10472E+00  1744   0.718E+00    0.160E+00
DAV:   2    -0.548602753501E+02    0.21503E-01   -0.82072E-02  1960   0.227E+00    0.111E+00
DAV:   3    -0.548532986110E+02    0.69767E-02   -0.19943E-02  2080   0.806E-01    0.767E-01
DAV:   4    -0.548530292917E+02    0.26932E-03   -0.17683E-03  1848   0.248E-01    0.194E-01
DAV:   5    -0.548529088687E+02    0.12042E-03   -0.12154E-03  2160   0.226E-01    0.985E-02
DAV:   6    -0.548528869107E+02    0.21958E-04   -0.10866E-04  1736   0.662E-02    0.359E-02
DAV:   7    -0.548528689139E+02    0.17997E-04   -0.69786E-05  2144   0.529E-02    0.838E-03
DAV:   8    -0.548528700852E+02   -0.11713E-05   -0.66654E-06  1736   0.134E-02
   1 F= -.54852870E+02 E0= -.54852870E+02  d E =-.345042E-25

